# A set of vacancies for F1-1: Hf8GaMo4

Its self-consistent runs, the preliminary ones and those for corrections included. Energies and band edges depend on the cutoff and k-points, and different programs and functionals share no zero
| Program | Functional | Cutoff (eV) | Cell | Å³/atom | k-points | Energy (eV) | Pressure (GPa) | Largest force (eV/Å) |
| --- | --- | --- | --- | --- | --- | --- | --- | --- |
| Our DFT code | r2scan+rvv10 | 500 | Hf16Mo8Ga2 | 19.594 | 7 | −298995.21341 | 0.154 | 0.0738 |
| Our DFT code | r2scan+rvv10 | 500 | Hf16Mo8Ga2 | 19.609 | 24 | −298995.20576 | 0.000 | 0.0098 |
| Our DFT code | r2scan+rvv10 | 500 | Hf16Mo8Ga2 | 19.609 | 39 | −298995.20761 | −0.007 | 0.0117 |
| Our DFT code | r2scan+rvv10 | 500 | Hf47Mo24Ga6 | 19.863 | 8 | −881252.37254 | −0.916 | 0.0183 |
| Our DFT code | r2scan+rvv10 (spin) | 500 | Hf47Mo24Ga6 | 19.863 | 8 | −881252.37254 | −0.916 | 0.0183 |
| Our DFT code | r2scan+rvv10 | 500 | Hf47Mo24Ga6 | 19.863 | 8 | −881252.14664 | −0.711 | 0.0105 |
| Our DFT code | r2scan+rvv10 (spin) | 500 | Hf47Mo24Ga6 | 19.863 | 8 | −881252.14664 | −0.711 | 0.0105 |
| Our DFT code | r2scan+rvv10 | 500 | Hf47Mo24Ga6 | 19.863 | 8 | −881251.51465 | −0.665 | 0.0049 |
| Our DFT code | r2scan+rvv10 (spin) | 500 | Hf47Mo24Ga6 | 19.863 | 8 | −881251.51465 | −0.665 | 0.0049 |
| Our DFT code | r2scan+rvv10 | 500 | Hf16Mo8Ga2 | 19.609 | 97 | −298995.20674 | −0.002 | 0.0169 |
| Our DFT code | r2scan+rvv10 | 500 | Hf16Mo8Ga2 | 19.609 | 24 | −298995.20576 |  |  |
| Our DFT code | r2scan+rvv10 | 500 | Hf16Mo8Ga2 | 19.609 | 12 | −298995.19454 | −0.002 | 0.0203 |
| Our DFT code | r2scan+rvv10 | 500 | Hf47Mo24Ga6 | 19.863 | 56 | −881252.37250 | −0.907 | 0.0362 |
| Our DFT code | r2scan+rvv10 | 500 | Hf48Mo24Ga6 | 19.609 | 8 | −896985.58447 | −0.001 | 0.0185 |
| Our DFT code | r2scan+rvv10 | 500 | Hf48Mo23Ga6 | 19.863 | 8 | −892017.00876 | −1.520 | 0.0128 |
| Our DFT code | r2scan+rvv10 (spin) | 500 | Hf48Mo23Ga6 | 19.863 | 8 | −892017.00876 | −1.520 | 0.0128 |
| Our DFT code | r2scan+rvv10 | 500 | Hf48Mo23Ga6 | 19.863 | 8 | −892016.23193 | −0.788 | 0.0114 |
| Our DFT code | r2scan+rvv10 (spin) | 500 | Hf48Mo23Ga6 | 19.863 | 8 | −892016.23831 | −0.778 | 0.0556 |
| Our DFT code | r2scan+rvv10 (spin) | 500 | Hf48Mo23Ga6 | 19.863 | 8 | −892016.23831 | −0.778 | 0.0557 |
| Our DFT code | r2scan+rvv10 (spin) | 500 | Hf48Mo23Ga6 | 19.863 | 8 | −892016.23936 | −0.777 | 0.0082 |
| Our DFT code | r2scan+rvv10 | 500 | Hf48Mo23Ga6 | 19.863 | 6 | −892016.09633 | −0.813 | 0.0111 |
| Our DFT code | r2scan+rvv10 (spin) | 500 | Hf48Mo23Ga6 | 19.863 | 6 | −892016.09633 | −0.813 | 0.0110 |
| Our DFT code | r2scan+rvv10 | 500 | Hf48Mo23Ga6 | 19.863 | 56 | −892017.01789 | −1.513 | 0.0320 |
| Our DFT code | r2scan+rvv10 | 500 | Hf48Mo24Ga6 | 19.609 | 8 | −896985.58469 | 0.001 | 0.0086 |
| Our DFT code | r2scan+rvv10 | 500 | Hf48Mo24Ga5 | 19.863 | 6 | −893192.36985 | −0.191 | 0.0097 |
| Our DFT code | r2scan+rvv10 (spin) | 500 | Hf48Mo24Ga5 | 19.863 | 6 | −893192.36985 | −0.191 | 0.0097 |
| Our DFT code | r2scan+rvv10 | 500 | Hf48Mo24Ga5 | 19.863 | 34 | −893192.38567 | −0.190 | 0.0286 |
| Our DFT code | r2scan+rvv10 | 500 | Hf48Mo24Ga6 | 19.609 | 6 | −896985.58475 | −0.000 | 0.0106 |
